# A search for the voltage window for F1-1: K7Na7Tl7Ag7Hg8O18

Its self-consistent runs, the preliminary ones and those for corrections included. Energies and band edges depend on the cutoff and k-points, and different programs and functionals share no zero
| Program | Functional | Cutoff (eV) | Cell | Å³/atom | k-points | Energy (eV) | Pressure (GPa) | Largest force (eV/Å) |
| --- | --- | --- | --- | --- | --- | --- | --- | --- |
| VASP | r2scan+rvv10 (spin) | 500 | Ag6Hg2 | 18.303 | 9 | −209.60367 |  | 0.0257 |
| VASP | r2scan+rvv10 | 600 | Ag6Hg2 | 17.900 | 12 | −210.14718 | 0.044 | 0.0015 |
| VASP | r2scan+rvv10 (spin) | 500 | Ag6Hg2 | 17.900 | 24 | −209.84891 |  | 0.0394 |
| VASP | r2scan+rvv10 | 500 | Ag6Hg2 | 17.900 | 24 | −209.84891 |  | 0.0335 |
| VASP | r2scan+rvv10 | 600 | Ag6Hg2 | 17.900 | 40 | −209.99710 | 0.099 | 0.0469 |
| VASP | r2scan+rvv10 (spin) | 500 | Tl1Hg15 | 27.606 | 6 | −782.81594 |  | 0.0606 |
| VASP | r2scan+rvv10 | 600 | Tl1Hg15 | 25.848 | 8 | −783.14044 | 0.001 | 0.0150 |
| VASP | r2scan+rvv10 (spin) | 500 | Tl1Hg15 | 25.848 | 10 | −783.08924 |  | 0.0207 |
| VASP | r2scan+rvv10 | 500 | Tl1Hg15 | 25.848 | 10 | −783.08923 |  | 0.0210 |
| VASP | r2scan+rvv10 | 600 | Tl1Hg15 | 25.848 | 21 | −783.16086 | −0.036 | 0.0274 |
| VASP | r2scan+rvv10 (spin) | 500 | K2Hg1O2 | 21.337 | 12 | −82.66192 |  | 0.1277 |
| VASP | r2scan+rvv10 | 600 | K2Hg1O2 | 20.625 | 8 | −82.68436 | 0.037 | 0.0053 |
| VASP | r2scan+rvv10 | 600 | K2Hg1O2 | 20.625 | 30 | −82.68545 | 0.046 | 0.0043 |
| VASP | r2scan+rvv10 (spin) | 500 | Na2Hg1O2 | 15.313 | 12 | −73.00563 |  | 0.1252 |
| VASP | r2scan+rvv10 | 600 | Na2Hg1O2 | 14.838 | 12 | −73.02778 | 0.031 | 0.0040 |
| VASP | r2scan+rvv10 | 600 | Na2Hg1O2 | 14.838 | 30 | −73.02531 | 0.195 | 0.0039 |
| VASP | r2scan+rvv10 (spin) | 500 | K2Tl2O2 | 23.227 | 13 | −139.82937 |  | 0.0550 |
| VASP | r2scan+rvv10 | 600 | K2Tl2O2 | 22.720 | 9 | −139.84174 | 0.015 | 0.0105 |
| VASP | r2scan+rvv10 | 600 | K2Tl2O2 | 22.720 | 50 | −139.83943 | 0.024 | 0.0108 |
| VASP | r2scan+rvv10 (spin) | 500 | Na1Tl1O2 | 13.390 | 16 | −72.49632 |  | 0.0264 |
| VASP | r2scan+rvv10 | 600 | Na1Tl1O2 | 13.206 | 10 | −72.49499 | 0.092 | 0.0036 |
| VASP | r2scan+rvv10 | 600 | Na1Tl1O2 | 13.206 | 48 | −72.49741 | 0.094 | 0.0054 |
| VASP | r2scan+rvv10 (spin) | 500 | Ag8Hg3 | 18.449 | 12 | −296.10036 |  | 0.0938 |
| VASP | r2scan+rvv10 | 600 | Ag8Hg3 | 17.993 | 18 | −296.23884 | −0.061 | 0.0086 |
| VASP | r2scan+rvv10 (spin) | 500 | Ag8Hg3 | 17.993 | 41 | −295.89244 |  | 0.0794 |
| VASP | r2scan+rvv10 | 500 | Ag8Hg3 | 17.993 | 41 | −295.89244 |  | 0.0801 |
| VASP | r2scan+rvv10 | 600 | Ag8Hg3 | 17.993 | 69 | −296.16126 | 0.292 | 0.0738 |
| VASP | r2scan+rvv10 | 600 | Ag8Hg3 | 18.044 | 69 | −296.21782 | −0.018 | 0.0025 |
| VASP | r2scan+rvv10 (spin) | 500 | Tl1Hg11 | 27.246 | 8 | −588.10978 |  | 0.0980 |
| VASP | r2scan+rvv10 | 600 | Tl1Hg11 | 25.816 | 10 | −588.23646 | −0.080 | 0.0072 |
| VASP | r2scan+rvv10 (spin) | 500 | Tl1Hg11 | 25.816 | 21 | −588.46653 |  | 0.0778 |
| VASP | r2scan+rvv10 | 500 | Tl1Hg11 | 25.816 | 21 | −588.46653 |  | 0.0809 |
| VASP | r2scan+rvv10 | 600 | Tl1Hg11 | 25.816 | 31 | −588.36581 | −0.330 | 0.0735 |
| VASP | r2scan+rvv10 (spin) | 500 | K1Tl1O2 | 15.707 | 12 | −77.26688 |  | 0.0222 |
| VASP | r2scan+rvv10 | 600 | K1Tl1O2 | 15.487 | 8 | −77.26714 | 0.047 | 0.0020 |
| VASP | r2scan+rvv10 | 600 | K1Tl1O2 | 15.487 | 49 | −77.26908 | 0.058 | 0.0032 |
| VASP | r2scan+rvv10 (spin) | 500 | Ag4Hg1 | 18.189 | 11 | −123.69306 |  | 0.0920 |
| VASP | r2scan+rvv10 | 600 | Ag4Hg1 | 17.770 | 18 | −123.72360 | 0.009 | 0.0055 |
| VASP | r2scan+rvv10 (spin) | 500 | Ag4Hg1 | 17.770 | 42 | −123.62653 |  | 0.0154 |
| VASP | r2scan+rvv10 | 500 | Ag4Hg1 | 17.770 | 42 | −123.62653 |  | 0.0163 |
| VASP | r2scan+rvv10 | 600 | Ag4Hg1 | 17.770 | 75 | −123.74659 | −0.081 | 0.0126 |
| VASP | r2scan+rvv10 (spin) | 500 | Hg10Tl1 | 27.372 | 7 | −539.46609 |  | 0.0486 |
| VASP | r2scan+rvv10 | 600 | Hg10Tl1 | 25.169 | 13 | −539.89013 | −0.058 | 0.0093 |
| VASP | r2scan+rvv10 (spin) | 500 | Hg10Tl1 | 25.169 | 31 | −539.56125 |  | 0.0322 |
| VASP | r2scan+rvv10 | 500 | Hg10Tl1 | 25.169 | 31 | −539.56126 |  | 0.0319 |
| VASP | r2scan+rvv10 | 600 | Hg10Tl1 | 25.169 | 50 | −539.65016 | 0.490 | 0.0301 |
| VASP | r2scan+rvv10 | 600 | Hg10Tl1 | 25.392 | 50 | −539.68612 | 0.013 | 0.0091 |
| VASP | r2scan+rvv10 (spin) | 500 | Ag8Hg1 | 17.832 | 9 | −198.20646 |  | 0.0385 |
| VASP | r2scan+rvv10 | 600 | Ag8Hg1 | 17.386 | 11 | −198.83191 | 0.036 | 0.0005 |
| VASP | r2scan+rvv10 (spin) | 500 | Ag8Hg1 | 17.386 | 26 | −198.59508 |  | 0.0530 |
| VASP | r2scan+rvv10 | 500 | Ag8Hg1 | 17.386 | 26 | −198.59508 |  | 0.0502 |
| VASP | r2scan+rvv10 | 600 | Ag8Hg1 | 17.386 | 42 | −198.79033 | 0.058 | 0.0717 |
| VASP | r2scan+rvv10 (spin) | 500 | Tl1Hg8 | 27.375 | 8 | −442.23664 |  | 0.0580 |
| VASP | r2scan+rvv10 | 600 | Tl1Hg8 | 25.458 | 9 | −442.42394 | 0.051 | 0.0039 |
| VASP | r2scan+rvv10 | 600 | Tl1Hg8 | 25.705 | 11 | −442.17832 | 0.056 | 0.0032 |
| VASP | r2scan+rvv10 (spin) | 500 | Tl1Hg8 | 25.705 | 21 | −442.36599 |  | 0.0426 |
| VASP | r2scan+rvv10 | 500 | Tl1Hg8 | 25.705 | 21 | −442.36599 |  | 0.0393 |
| VASP | r2scan+rvv10 | 600 | Tl1Hg8 | 25.705 | 31 | −442.34213 | −0.214 | 0.0083 |
